# Inelastic neutron scattering: Ga2Sb5F21, polymorph S3

The nominal charges in Ga2Sb5F21 are Ga +3, Sb +3 and F -1.

Inelastic neutron scattering of polymorph S3: peaks of a powder's coherent one-phonon spectrum at 20 K, from the learned potential's phonons, averaged over Q from 2 to 10 1/Å
A peak is a bin, 1.07 meV wide, that stands over three combined standard errors above the dip between it and any higher one. The search starts after the first bin that lies wholly above 0.1 THz, and at most the ten highest are listed.
| Energy (meV) | THz | S (fm² per meV and atom) | Standard error of S over ten batches of directions |
| --- | --- | --- | --- |
| 3.7 | 0.91 | 0.2258 | ±0.0097 |
| 13.4 | 3.24 | 0.1233 | ±0.0024 |
| 18.7 | 4.53 | 0.0941 | ±0.0016 |
| 20.9 | 5.05 | 0.0784 | ±0.0014 |
| 24.1 | 5.83 | 0.0758 | ±0.0011 |
| 26.2 | 6.35 | 0.0877 | ±0.0018 |
| 31.6 | 7.64 | 0.0721 | ±0.0013 |
| 34.8 | 8.42 | 0.0481 | ±0.0007 |
| 44.5 | 10.75 | 0.0314 | ±0.0005 |
| 60.5 | 14.63 | 0.0225 | ±0.0005 |

Limits and warnings
The bars cover the sampling alone. Incoherent scattering, absorption, scattering by several phonons and the modes' widths are left out, as is which Q and E an instrument can reach.
With the force constants interpolated between the supercell's own wave vectors, S3 has imaginary modes down to 0.67i THz, which are left out of any sum that meets them. At q = (0, −1/5, 0) in the conventional cell's reciprocal axes, interpolation gives 0.67i THz, and a supercell that holds that wave vector gives 0.38 THz. So that mode is an artefact of the interpolation. False softness tends to overstate the atoms' thermal motion, and makes other values that hang on the lowest modes less sure.
In S3 46% of the rms force at 600 K isn't harmonic, so its values at that temperature and above are rough.
No separate long-range electric term is added to the phonons, so the splitting of longitudinal from transverse optical modes is missing at Γ and rough near it.

Wall time and hardware
The phonons, the pair distributions and the neutron spectra together, in the learned potential, for S3 (28 atoms in the cell): 35 s on one H100 and 20 CPU cores, both shared with up to five other calculations.
